# Local structure and the atoms' vibrations: Fr3Pd5, polymorph S20

Fr3Pd5 is treated as an alloy, with no charges.

Local structure and the atoms' vibrations of polymorph S20: near contacts, from PET-MAD's harmonic phonons
| Pair | Contacts in the primitive cell | Mean length (Å) | Static variance (Å²) | Thermal σ² at 20 K (Å²) | At 300 K | Range of lengths (Å) | Range of σ² at 300 K |
| --- | --- | --- | --- | --- | --- | --- | --- |
| Pd–Pd | 30 | 2.677 | 0.0016 | 0.0019 | 0.0057 | 2.627 to 2.751 | 0.0045 to 0.0076 |
| Fr–Pd | 42 | 3.689 | 0.0602 | 0.0035 | 0.0252 | 3.245 to 4.194 | 0.0117 to 0.0384 |

The atoms' vibrations in S20, where β is the reduced partition function ratio for a nominal isotope one unit heavier than the element's mean mass
| Element | Kinetic energy at 300 K (meV) | Mean force constant (N/m) | 1000 ln β per mass unit at 300 K | At 600 K |
| --- | --- | --- | --- | --- |
| Pd | 40.22 | 123 | 0.52 | 0.13 |
| Fr | 38.97 | 34 | 0.03 | 0.01 |

Limits and warnings
The motion is harmonic, so the peaks are symmetric. These values have no error bar of their own. In a shaken cell the potential's harmonic forces are 1.11 times r²SCAN+rVV10's, and σ² goes as the inverse square root of that ratio when cold and as its inverse when hot.
For Fr in S20 44% of the rms force isn't harmonic at 600 K, so that element's motion is rough from there.
No neutron scattering length is tabulated for Fr in pymatgen, so no G(r) is given for neutrons.

Potential
The potential here is PET-MAD (pet-mad-s v1.6.0), an open one that learned r²SCAN and covers these elements. It has no spin–orbit coupling, and no bar covers that. Fr is given a mass of 223.02, and the heat and damage of radioactive decay are left out.

Wall time and hardware
The phonons and the pair distributions, in PET-MAD, for S20 (16 atoms in the cell): 158 s on 60 CPU cores, of which the potential used 32.
